# A search for the whole electrode reaction for S134: LiPa2Cr6CuO24

Its self-consistent runs, the preliminary ones and those for corrections included. Energies and band edges depend on the cutoff and k-points, and different programs and functionals share no zero
| Program | Functional | Cutoff (eV) | Cell | Å³/atom | k-points | Energy (eV) | Pressure (GPa) | Largest force (eV/Å) |
| --- | --- | --- | --- | --- | --- | --- | --- | --- |
| VASP | r2scan+rvv10 (spin) | 500 | O8 | 12.975 | 12 | −45.84282 |  | 0.6843 |
| VASP | r2scan+rvv10 (spin) | 600 | O8 | 16.454 | 12 | −46.56325 | 0.070 | 0.0352 |
| VASP | r2scan+rvv10 (spin) | 600 | O8 | 16.393 | 9 | −46.56359 | 0.007 | 0.0042 |
| VASP | r2scan+rvv10 | 500 | O8 | 16.393 | 9 | −40.87265 |  | 0.2181 |
| VASP | r2scan+rvv10 (spin) | 500 | O8 | 16.393 | 9 | −46.54343 |  | 0.1065 |
| VASP | r2scan+rvv10 (spin) | 500 | O8 | 16.393 | 9 | −46.54144 |  | 0.0978 |
| VASP | r2scan+rvv10 (spin) | 500 | O16 | 16.393 | 9 | −93.06972 |  | 0.0945 |
| VASP | r2scan+rvv10 (spin) | 500 | O16 | 16.393 | 10 | −93.08538 |  | 0.0902 |
| VASP | r2scan+rvv10 (spin) | 600 | O8 | 16.393 | 26 | −46.56325 | −0.108 | 0.0045 |
| VASP | r2scan+rvv10 (spin) | 500 | O8 | 12.975 | 24 | −45.84319 |  | 0.6848 |
| VASP | r2scan+rvv10 (spin) | 500 | O8 | 12.975 | 24 | −46.15198 |  | 0.6853 |
| VASP | r2scan+rvv10 (spin) | 500 | O16 | 12.975 | 22 | −92.15458 |  | 0.7489 |
| VASP | r2scan+rvv10 (spin) | 500 | Cr2O4 | 9.446 | 15 | −69.44684 |  | 0.5802 |
| VASP | r2scan+rvv10 (spin) | 600 | Cr2O4 | 9.347 | 24 | −69.55404 | 0.159 | 0.0104 |
| VASP | r2scan+rvv10 | 500 | Cr2O4 | 9.347 | 36 | −67.06453 |  | 0.4733 |
| VASP | r2scan+rvv10 (spin) | 500 | Cr2O4 | 9.347 | 36 | −69.50842 |  | 0.0402 |
| VASP | r2scan+rvv10 (spin) | 500 | Cr2O4 | 9.347 | 36 | −69.07031 |  | 0.0189 |
| VASP | r2scan+rvv10 (spin) | 500 | Cr4O8 | 9.347 | 27 | −138.33828 |  | 0.5509 |
| VASP | r2scan+rvv10 (spin) | 500 | Cr2O4 | 9.347 | 36 | −69.50250 |  | 0.0164 |
| VASP | r2scan+rvv10 (spin) | 500 | Cr4O8 | 9.347 | 28 | −138.38355 |  | 0.1858 |
| VASP | r2scan+rvv10 (spin) | 500 | Cr4O8 | 9.347 | 20 | −138.32255 |  | 0.5496 |
| VASP | r2scan+rvv10 (spin) | 500 | Cr2O4 | 10.667 | 33 | −68.79815 |  | 0.2760 |
| VASP | r2scan+rvv10 (spin) | 500 | Cr2O4 | 10.667 | 33 | −68.33418 |  | 0.6252 |
| VASP | r2scan+rvv10 (spin) | 500 | Cr4O8 | 10.667 | 18 | −136.88034 |  | 0.5672 |
| VASP | r2scan+rvv10 (spin) | 600 | Cr4O8 | 9.329 | 15 | −138.52762 | 0.014 | 0.0085 |
| VASP | r2scan+rvv10 (spin) | 600 | Cr2O4 | 9.347 | 90 | −69.55144 | 0.165 | 0.0389 |
| VASP | r2scan+rvv10 (spin) | 600 | Cr4O8 | 9.329 | 50 | −138.52613 | 0.019 | 0.0126 |
| VASP | r2scan+rvv10 (spin) | 500 | Pa2O5 | 13.580 | 10 | −209.53749 |  | 0.0322 |
| VASP | r2scan+rvv10 | 600 | Pa2O5 | 13.516 | 8 | −209.53889 | 0.076 | 0.0011 |
| VASP | r2scan+rvv10 | 600 | Pa2O5 | 13.516 | 35 | −209.53858 | 0.054 | 0.0018 |
| VASP | r2scan+rvv10 (spin) | 500 | Cr2Cu2O8 | 11.784 | 12 | −117.66604 |  | 0.3391 |
| VASP | r2scan+rvv10 (spin) | 600 | Cr2Cu2O8 | 11.363 | 18 | −117.73341 | −0.038 | 0.0253 |
| VASP | r2scan+rvv10 | 500 | Cr2Cu2O8 | 11.363 | 32 | −117.34736 |  | 0.2234 |
| VASP | r2scan+rvv10 (spin) | 500 | Cr2Cu2O8 | 11.363 | 32 | −117.71003 |  | 0.0407 |
| VASP | r2scan+rvv10 (spin) | 500 | Cr2Cu2O8 | 11.363 | 32 | −117.71237 |  | 0.3214 |
| VASP | r2scan+rvv10 (spin) | 500 | Cr2Cu2O8 | 11.363 | 32 | −117.71004 |  | 0.0414 |
| VASP | r2scan+rvv10 (spin) | 500 | Cr4Cu4O16 | 11.363 | 22 | −235.30460 |  | 0.0439 |
| VASP | r2scan+rvv10 (spin) | 500 | Cr2Cu2O8 | 12.967 | 24 | −116.40313 |  | 2.3623 |
| VASP | r2scan+rvv10 (spin) | 500 | Cr2Cu2O8 | 12.967 | 24 | −116.38294 |  | 2.1807 |
| VASP | r2scan+rvv10 (spin) | 500 | Cr2Cu2O8 | 12.967 | 24 | −116.40314 |  | 2.3635 |
| VASP | r2scan+rvv10 (spin) | 600 | Cr2Cu2O8 | 11.456 | 12 | −117.76574 | −0.054 | 0.0134 |
| VASP | r2scan+rvv10 (spin) | 600 | Cr2Cu2O8 | 11.456 | 32 | −117.76653 | −0.036 | 0.0131 |
| VASP | r2scan+rvv10 (spin) | 500 | Li4Cr4O14 | 13.058 | 9 | −206.85701 |  | 0.4272 |
| VASP | r2scan+rvv10 | 600 | Li4Cr4O14 | 12.621 | 6 | −207.03394 | −0.110 | 0.0251 |
| VASP | r2scan+rvv10 | 600 | Li4Cr4O14 | 12.621 | 24 | −207.03532 | −0.237 | 0.0273 |
| VASP | r2scan+rvv10 (spin) | 500 | Li1Cr1O2 | 8.765 | 28 | −41.91269 |  | 0.0961 |
| VASP | r2scan+rvv10 (spin) | 600 | Li1Cr1O2 | 8.690 | 16 | −41.92983 | −0.056 | 0.0001 |
| VASP | r2scan+rvv10 | 500 | Li1Cr1O2 | 8.690 | 16 | −39.85148 |  | 0.3866 |
| VASP | r2scan+rvv10 (spin) | 500 | Li1Cr1O2 | 8.690 | 16 | −41.91296 |  | 0.0290 |
| VASP | r2scan+rvv10 (spin) | 500 | Li2Cr2O4 | 8.690 | 31 | −83.92947 |  | 0.2101 |
| VASP | r2scan+rvv10 (spin) | 500 | Li1Cr1O2 | 8.690 | 28 | −41.91355 |  | 0.0294 |
| VASP | r2scan+rvv10 (spin) | 500 | Li2Cr2O4 | 8.690 | 14 | −83.82981 |  | 0.0198 |
| VASP | r2scan+rvv10 (spin) | 500 | Li2Cr2O4 | 8.690 | 20 | −83.92643 |  | 0.2103 |
| VASP | r2scan+rvv10 (spin) | 500 | Li4Cr4O8 | 8.690 | 21 | −167.86086 |  | 0.2120 |
| VASP | r2scan+rvv10 (spin) | 500 | Li1Cr1O2 | 8.690 | 35 | −41.91367 |  | 0.0279 |
| VASP | r2scan+rvv10 (spin) | 600 | Li4Cr4O8 | 8.585 | 13 | −167.98502 | −0.003 | 0.0019 |
| VASP | r2scan+rvv10 (spin) | 500 | Li7Pa1O6 | 10.126 | 26 | −175.21405 |  | 0.0965 |
| VASP | r2scan+rvv10 | 600 | Li7Pa1O6 | 10.050 | 14 | −175.25481 | −0.033 | 0.0368 |
| VASP | r2scan+rvv10 | 600 | Li7Pa1O6 | 10.050 | 85 | −175.25453 | −0.042 | 0.0366 |
| VASP | r2scan+rvv10 (spin) | 500 | Cu1 | 11.454 | 20 | −10.59247 |  | 0.0000 |
| VASP | r2scan+rvv10 | 600 | Cu1 | 11.268 | 72 | −10.54407 | −0.086 | 0.0000 |
| VASP | r2scan+rvv10 (spin) | 500 | Cu1 | 11.268 | 120 | −10.55269 |  | 0.0000 |
| VASP | r2scan+rvv10 | 500 | Cu1 | 11.268 | 120 | −10.55269 |  | 0.0000 |
| VASP | r2scan+rvv10 | 600 | Cu1 | 11.268 | 286 | −10.54507 | 0.047 | 0.0000 |
